# A shear to the peak of the stress for F1-1: BaSr2Br3Cl3

Its self-consistent runs. A gap that is reported also takes in k-points off these meshes
| Program | Functional | Cutoff (eV) | Cell | Å³/atom | k-points | Energy (eV) | Band edges on its mesh (eV) | Pressure (GPa) | Largest force (eV/Å) |
| --- | --- | --- | --- | --- | --- | --- | --- | --- | --- |
| Our DFT code | r2scan+rvv10 | 500 | Ba4Sr8Br12Cl12 | 28.379 | 10 | −98868.08088 | 4.1633 9.2102 | −0.068 | 0.0022 |
| Our DFT code | r2scan+rvv10 | 500 | Ba4Sr8Br12Cl12 | 28.663 | 10 | −98868.05643 | 4.0670 9.1165 | −0.426 | 0.0018 |
| Our DFT code | r2scan+rvv10 | 500 | Ba4Sr8Br12Cl12 | 28.663 | 10 | −98868.05509 | 4.0488 9.1074 | −0.456 | 0.0014 |
| Our DFT code | r2scan+rvv10 | 500 | Ba4Sr8Br12Cl12 | 28.663 | 10 | −98868.05874 | 4.0593 9.1292 | −0.436 | 0.0015 |
| Our DFT code | r2scan+rvv10 | 500 | Ba4Sr8Br12Cl12 | 28.379 | 10 | −98868.07438 | 4.1677 9.2039 | −0.059 | 0.0010 |
| Our DFT code | r2scan+rvv10 | 500 | Ba4Sr8Br12Cl12 | 28.379 | 10 | −98868.07313 | 4.1581 9.1977 | −0.077 | 0.0023 |
| Our DFT code | r2scan+rvv10 | 500 | Ba4Sr8Br12Cl12 | 28.328 | 10 | −98868.08155 | 4.1837 9.2309 | 0.004 | 0.0021 |
| Our DFT code | r2scan+rvv10 | 500 | Ba4Sr8Br12Cl12 | 28.176 | 10 | −98867.96676 | 4.2362 9.3556 | 0.241 | 0.0011 |
| Our DFT code | r2scan+rvv10 | 500 | Ba4Sr8Br12Cl12 | 28.355 | 10 | −98867.97209 | 4.1673 9.2977 | −0.006 | 0.0008 |
| Our DFT code | r2scan+rvv10 | 500 | Ba4Sr8Br12Cl12 | 28.351 | 10 | −98867.97214 | 4.1689 9.2985 | −0.000 | 0.0015 |
| Our DFT code | r2scan+rvv10 | 500 | Ba4Sr8Br12Cl12 | 28.380 | 10 | −98867.62617 | 4.1870 9.3833 | 0.030 | 0.0011 |
| Our DFT code | r2scan+rvv10 | 500 | Ba4Sr8Br12Cl12 | 28.400 | 10 | −98867.62657 | 4.1774 9.3751 | 0.003 | 0.0006 |
| Our DFT code | r2scan+rvv10 | 500 | Ba4Sr8Br12Cl12 | 28.448 | 10 | −98867.07309 | 4.2337 9.4331 | 0.039 | 0.0014 |
| Our DFT code | r2scan+rvv10 | 500 | Ba4Sr8Br12Cl12 | 28.476 | 10 | −98867.07356 | 4.2199 9.4243 | 0.005 | 0.0015 |
| Our DFT code | r2scan+rvv10 | 500 | Ba4Sr8Br12Cl12 | 28.550 | 10 | −98866.34230 | 4.2928 9.3322 | 0.036 | 0.0013 |
| Our DFT code | r2scan+rvv10 | 500 | Ba4Sr8Br12Cl12 | 28.577 | 10 | −98866.34060 | 4.2803 9.3241 | 0.006 | 0.0009 |
| Our DFT code | r2scan+rvv10 | 500 | Ba4Sr8Br12Cl12 | 28.674 | 10 | −98865.47403 | 4.3682 9.1643 | 0.047 | 0.0019 |
| Our DFT code | r2scan+rvv10 | 500 | Ba4Sr8Br12Cl12 | 28.714 | 10 | −98865.46750 | 4.3529 9.1589 | 0.021 | 0.0020 |
| Our DFT code | r2scan+rvv10 | 500 | Ba4Sr8Br12Cl12 | 28.737 | 10 | −98865.46493 | 4.3436 9.1518 | 0.006 | 0.0005 |
| Our DFT code | r2scan+rvv10 | 500 | Ba4Sr8Br12Cl12 | 28.886 | 10 | −98864.65862 | 4.4662 8.9973 | 0.185 | 0.0015 |
| Our DFT code | r2scan+rvv10 | 500 | Ba4Sr8Br12Cl12 | 29.130 | 10 | −98864.75667 | 4.3416 8.9744 | 0.141 | 0.0020 |
| Our DFT code | r2scan+rvv10 | 500 | Ba4Sr8Br12Cl12 | 29.355 | 10 | −98864.77113 | 4.2154 8.9272 | 0.045 | 0.0007 |
| Our DFT code | r2scan+rvv10 | 500 | Ba4Sr8Br12Cl12 | 29.402 | 10 | −98864.77594 | 4.1893 8.9087 | 0.024 | 0.0020 |
| Our DFT code | r2scan+rvv10 | 500 | Ba4Sr8Br12Cl12 | 29.576 | 10 | −98864.78359 | 4.0849 8.8443 | −0.008 | 0.0025 |
| Our DFT code | r2scan+rvv10 | 500 | Ba4Sr8Br12Cl12 | 29.605 | 10 | −98864.78097 | 4.0675 8.8366 | −0.008 | 0.0023 |
| Our DFT code | r2scan+rvv10 | 500 | Ba4Sr8Br12Cl12 | 29.605 | 10 | −98864.77758 | 4.0676 8.8406 | −0.003 | 0.0010 |
| Our DFT code | r2scan+rvv10 | 500 | Ba4Sr8Br12Cl12 | 28.659 | 10 | −98865.91471 | 4.3083 9.2335 | −0.009 | 0.0007 |
| Our DFT code | r2scan+rvv10 | 500 | Ba4Sr8Br12Cl12 | 28.651 | 10 | −98865.91619 | 4.3118 9.2352 | −0.002 | 0.0015 |
| Our DFT code | r2scan+rvv10 | 500 | Ba4Sr8Br12Cl12 | 28.813 | 10 | −98865.01906 | 4.3808 9.0841 | 0.071 | 0.0015 |
| Our DFT code | r2scan+rvv10 | 500 | Ba4Sr8Br12Cl12 | 28.941 | 10 | −98865.02928 | 4.3289 9.0596 | 0.060 | 0.0016 |
| Our DFT code | r2scan+rvv10 | 500 | Ba4Sr8Br12Cl12 | 29.206 | 10 | −98865.02922 | 4.2175 9.0050 | 0.046 | 0.0011 |
| Our DFT code | r2scan+rvv10 | 500 | Ba4Sr8Br12Cl12 | 29.177 | 10 | −98865.04011 | 4.2378 8.9988 | 0.001 | 0.0005 |
| Our DFT code | r2scan+rvv10 | 500 | Ba4Sr8Br12Cl12 | 29.197 | 10 | −98865.03957 | 4.2297 8.9943 | −0.007 | 0.0011 |
| Our DFT code | r2scan+rvv10 | 500 | Ba4Sr8Br12Cl12 | 28.695 | 10 | −98865.69252 | 4.3267 9.1925 | −0.004 | 0.0015 |
| Our DFT code | r2scan+rvv10 | 500 | Ba4Sr8Br12Cl12 | 28.779 | 10 | −98865.23800 | 4.3602 9.1155 | 0.032 | 0.0009 |
| Our DFT code | r2scan+rvv10 | 500 | Ba4Sr8Br12Cl12 | 28.832 | 10 | −98865.23699 | 4.3359 9.0999 | 0.009 | 0.0013 |
| Our DFT code | r2scan+rvv10 | 500 | Ba4Sr8Br12Cl12 | 28.862 | 10 | −98865.23659 | 4.3220 9.0912 | 0.001 | 0.0016 |
